# Phonons of Zn in DFT: Zn3Ga8Co

Calculated with VASP (r²SCAN+rVV10) and phonopy.

## The displacements

| Run | Atom | Displacement (Å) | Energy above the undisplaced cell (meV) | Restoring force over displacement (eV/Å²) | Electronic steps |
| --- | --- | --- | --- | --- | --- |
| 1 | Zn 1 | 0.0051 −0.0147 0.0126 | 0.87 | 4.410 | 22 |
| 2 | Zn 1 | −0.0051 0.0147 −0.0126 | 0.86 | 4.356 | 19 |

## The run that the report quotes

```
DAV:  16    -0.407957229318E+03   -0.19465E-04   -0.88430E-05 20400   0.104E-01    0.813E-02
DAV:  17    -0.407957194200E+03    0.35118E-04   -0.57411E-05 19120   0.159E-01    0.676E-02
DAV:  18    -0.407957129554E+03    0.64647E-04   -0.17878E-04 20152   0.179E-01    0.404E-02
DAV:  19    -0.407957105477E+03    0.24077E-04   -0.92959E-05 21224   0.104E-01    0.228E-02
DAV:  20    -0.407957090397E+03    0.15080E-04   -0.77704E-06 15576   0.554E-02    0.160E-02
DAV:  21    -0.407957083472E+03    0.69243E-05   -0.17638E-05 17072   0.509E-02    0.787E-03
DAV:  22    -0.407957083328E+03    0.14478E-06   -0.41817E-06 11432   0.181E-02
   1 F= -.40795708E+03 E0= -.40793899E+03  d E =-.361886E-01
```

```
  FREE ENERGIE OF THE ION-ELECTRON SYSTEM (eV)
  ---------------------------------------------------
  free  energy   TOTEN  =      -407.95708333 eV

  energy  without entropy=     -407.92089474  energy(sigma->0) =     -407.93898903
 POSITION                                       TOTAL-FORCE (eV/Angst)
 -----------------------------------------------------------------------------------
      3.91091     -9.78647      1.22327        -0.034565      0.089770     -0.021323
     -5.20777    -12.02683      1.21067         0.010046      0.002578     -0.002407
     -2.60388    -12.02683      1.21067        -0.000366     -0.000330     -0.000653
     -0.00000    -12.02683      1.21067         0.000178     -0.000389     -0.000163
      2.60388    -12.02683      1.21067        -0.011592     -0.016358     -0.002821
     -2.60388     -7.51677     -3.63201         0.015976     -0.026485     -0.002351
     -0.00000     -7.51677      6.05335         0.001665     -0.000513     -0.000053
      2.60388     -7.51677      6.05336         0.000261      0.000223     -0.000901
      2.60388     -7.51677      1.21067         0.014868     -0.024968     -0.001935
      1.30194    -14.28186      6.05335        -0.011017     -0.015810     -0.002579
     -3.90583     -9.77180      1.21067         0.000028     -0.000291     -0.000122
     -1.30194     -9.77180      1.21067        -0.000548     -0.000316     -0.000601
      1.30194     -9.77180      1.21067         0.010436      0.002461     -0.002233
      1.30194     -5.26174      1.21067        -0.000794      0.000917     -0.000573
     -0.00000    -12.02683      6.05335         0.000449     -0.001629     -0.000315
      2.60388    -12.02683      6.05335         0.000492      0.000569     -0.000865
     -2.60388     -7.51677      1.21067         0.000219      0.000353     -0.000876
     -0.00000     -7.51677      1.21067         0.001642     -0.000557     -0.000039
     -0.00000     -3.00671      1.21067         0.000332     -0.001609     -0.000382
      2.60388     -3.00671      1.21067        -0.000857      0.000872     -0.000658
      1.30194     -9.77180      6.05335         0.000331     -0.000083     -0.000779
      3.90583     -9.77180      6.05336         0.000480     -0.000319      0.002168
     -1.30194     -5.26174      1.21067        -0.000006     -0.000012     -0.000772
      5.20777     -7.51677      6.05335         0.000541      0.000519     -0.000846
     -2.60388     -6.01341     -1.21067         0.006981     -0.003113      0.010224
      0.00000     -6.01341     -1.21067         0.000283     -0.000428      0.000895
     -1.30194    -12.77850      3.63201         0.000107     -0.000492      0.000906
      1.30194    -12.77850      3.63201        -0.000375     -0.000415      0.001365
     -3.90583     -8.26844     -1.21067        -0.000188     -0.002712      0.003200
     -1.30194     -8.26844     -1.21067         0.000260     -0.000363      0.000880
      1.30194     -8.26844     -1.21067         0.002330     -0.001647      0.002770
      0.00000    -15.03353      3.63201        -0.000107     -0.007957      0.010470
      3.90583     -8.26844      3.63201        -0.000311      0.003298     -0.002313
     -1.30194     -3.75838     -1.21067         0.001241      0.000556      0.000826
     -2.60388    -10.52347      3.63201        -0.000140      0.000492      0.000277
      0.00000    -10.52347      3.63201        -0.000496      0.000034      0.000839
      2.60388    -10.52347      3.63201        -0.006059     -0.001831      0.005789
      2.60388     -6.01341      3.63201        -0.000264     -0.000584      0.000634
      5.20777     -6.01341      3.63201         0.000196      0.000362      0.000632
     -3.90583     -8.26844      3.63201        -0.000180      0.000635     -0.000786
     -1.30194     -8.26844      3.63201        -0.000027     -0.000281      0.000399
      1.30194     -8.26844      3.63201        -0.000392      0.000339     -0.000553
     -2.60388    -10.52347     -1.21067        -0.000225      0.000117      0.000509
      3.90583     -3.75838      3.63201         0.000092      0.000402      0.000778
      2.60388    -10.52347      8.47470         0.004038      0.003823      0.003095
     -2.60388     -6.01341      3.63201        -0.003033      0.002718     -0.000758
      0.00000     -6.01341      3.63201        -0.000037     -0.000186      0.000413
     -5.20777    -10.52347     -1.21067        -0.001893     -0.001366      0.001590
 -----------------------------------------------------------------------------------
    total drift:                               -0.003882     -0.000490      0.001817
```

## Frequencies at the wave vectors that the supercell holds, in THz

(−0.167, −0.167, 0.000): 1.43 2.92 3.26 3.55 5.36 5.43

(−0.250, 0.250, 0.000): 1.47 2.82 3.21 3.60 4.82 4.94

(0.083, −0.417, 0.000): 1.72 2.84 3.63 3.97 6.08 6.42

(0.333, 0.333, 0.000): 1.81 1.82 5.31 5.54 5.58 5.91

(0.500, 0.500, 0.000): 2.03 2.49 3.86 4.03 6.63 6.94

(−0.375, −0.125, 0.500): 2.31 2.31 4.19 4.19 6.59 6.59

(−0.458, 0.292, −0.500): 2.39 2.39 4.18 4.18 6.30 6.30

(0.208, −0.042, 0.500): 2.40 2.40 2.55 2.55 4.44 4.44
